# The removal of one atom for S248: BaZn3Au5

Its self-consistent runs, the preliminary ones and those for corrections included. Energies and band edges depend on the cutoff and k-points, and different programs and functionals share no zero
| Program | Functional | Cutoff (eV) | Cell | Å³/atom | k-points | Energy (eV) | Pressure (GPa) | Largest force (eV/Å) |
| --- | --- | --- | --- | --- | --- | --- | --- | --- |
| VASP | r2scan+rvv10 | 600 | Ba2Au10Zn5 | 20.506 | 14 | −598.53147 | −0.024 | 0.1819 |
| VASP | r2scan+rvv10 (spin) | 600 | Ba2Au10Zn5 | 20.506 | 14 | −598.53148 | −0.021 | 0.1844 |
| VASP | r2scan+rvv10 (spin) | 600 | Ba2Au10Zn5 | 20.506 | 14 | −598.53148 | −0.020 | 0.1845 |
| VASP | r2scan+rvv10 | 600 | Ba2Au10Zn5 | 20.505 | 14 | −598.54885 | 0.019 | 0.0221 |
| VASP | r2scan+rvv10 | 600 | Ba2Au10Zn5 | 20.621 | 14 | −598.43538 | −0.078 | 0.2551 |
| VASP | r2scan+rvv10 (spin) | 600 | Ba2Au10Zn5 | 20.621 | 14 | −598.43538 | −0.074 | 0.2543 |
| VASP | r2scan+rvv10 (spin) | 600 | Ba2Au10Zn5 | 20.621 | 14 | −598.43538 | −0.078 | 0.2556 |
| VASP | r2scan+rvv10 | 600 | Ba2Au10Zn5 | 20.582 | 14 | −598.46242 | 0.042 | 0.0267 |
| VASP | r2scan+rvv10 | 600 | Ba2Au10Zn5 | 20.518 | 14 | −598.54988 | −0.004 | 0.0125 |
| VASP | r2scan+rvv10 | 600 | Ba2Au10Zn5 | 20.518 | 46 | −598.59898 | −0.033 | 0.0763 |
| VASP | r2scan+rvv10 | 600 | Ba2Au10Zn6 | 20.170 | 14 | −607.66801 | 0.044 | 0.0128 |
| VASP | r2scan+rvv10 | 600 | Ba2Au10Zn6 | 20.170 | 46 | −607.56329 | 0.025 | 0.0519 |
| VASP | r2scan+rvv10 | 600 | Ba2Au10Zn6 | 20.182 | 14 | −607.66730 | −0.054 | 0.0263 |
| VASP | r2scan+rvv10 | 600 | Ba2Au10Zn6 | 20.182 | 46 | −607.56231 | −0.018 | 0.0570 |
